# A search under pressure: K3AgSe2O6

DFT here is VASP in r²SCAN+rVV10.

S4 at 1.5 GPa, as DFT relaxed it:
C2/c; a 6.988, b 7.546, c 15.046, α 90.0, β 100.5, γ 90.0
K 4e 0.500 0.876 0.750
K 8f 0.338 0.874 0.408
Ag 4e 0.500 0.603 0.250
Se 8f 0.841 0.871 0.406
O 8f 0.732 0.152 0.795
O 8f 0.513 0.550 0.104
O 8f 0.499 0.800 0.579
K has 6 O at 2.64–3.00 Å; Ag has 4 O at 2.26–2.47 Å; Se has 3 O at 1.70–1.72 Å.

VASP's OSZICAR for S4 at 1.5 GPa, and the stress from its OUTCAR, to which the script adds a correction for the finite basis (the Pulay stress):
       N       E                     dE             d eps       ncg     rms          rms(c)
DAV:   1    -0.245197834818E+03   -0.24520E+03   -0.37699E+00  5896   0.139E+01    0.200E+00
DAV:   2    -0.245205374217E+03   -0.75394E-02   -0.31425E-01  7728   0.344E+00    0.124E+00
DAV:   3    -0.245204165900E+03    0.12083E-02   -0.23994E-02  7152   0.970E-01    0.760E-01
DAV:   4    -0.245203832048E+03    0.33385E-03   -0.72241E-03  7976   0.612E-01    0.203E-01
DAV:   5    -0.245203721931E+03    0.11012E-03   -0.12060E-03  7264   0.336E-01    0.149E-01
DAV:   6    -0.245203786303E+03   -0.64372E-04   -0.54730E-04  7520   0.112E-01    0.106E-01
DAV:   7    -0.245203773718E+03    0.12586E-04   -0.14943E-04  6296   0.128E-01    0.327E-02
DAV:   8    -0.245203779943E+03   -0.62252E-05   -0.39854E-05  5456   0.576E-02
   1 F= -.24520378E+03 E0= -.24520378E+03  d E =-.875179E-66
  in kB      13.34766    13.48553    13.67868     0.00000     0.00000     0.34668
  external pressure =       13.50 kB  Pullay stress =        0.00 kB

S2 at 1.5 GPa, as DFT relaxed it:
P-1; a 5.728, b 6.913, c 15.390, α 88.3, β 81.8, γ 83.9
K 2i 0.659 0.521 0.667
K 2i 0.136 0.216 0.770
K 2i 0.711 0.994 0.688
K 1a 0.000 0.000 0.000
K 2i 0.767 0.148 0.454
Ag 2i 0.546 0.851 0.899
Ag 1c 0.000 0.500 0.000
Se 2i 0.552 0.367 0.903
Se 2i 0.133 0.699 0.803
Se 2i 0.215 0.334 0.550
O 2i 0.410 0.184 0.959
O 2i 0.841 0.318 0.924
O 2i 0.575 0.292 0.800
O 2i 0.939 0.896 0.834
O 2i 0.392 0.807 0.777
O 2i 0.074 0.645 0.703
O 2i 0.984 0.225 0.604
O 2i 0.439 0.246 0.605
O 2i 0.276 0.206 0.455
K has 6 to 8 O at 2.55–3.29 Å; Ag has 2 or 4 O at 2.11–2.51 Å; Se has 3 O at 1.67–1.72 Å.

VASP's OSZICAR for S2 at 1.5 GPa, and the stress from its OUTCAR, to which the script adds a correction for the finite basis (the Pulay stress):
       N       E                     dE             d eps       ncg     rms          rms(c)
DAV:   1    -0.368079081511E+03   -0.36808E+03   -0.63255E+00 10456   0.177E+01    0.267E+00
DAV:   2    -0.367968818642E+03    0.11026E+00   -0.14101E+00 11456   0.876E+00    0.172E+00
DAV:   3    -0.367927869499E+03    0.40949E-01   -0.18857E-01 12784   0.271E+00    0.111E+00
DAV:   4    -0.367895959010E+03    0.31910E-01   -0.58840E-02 12680   0.214E+00    0.422E-01
DAV:   5    -0.367880597926E+03    0.15361E-01   -0.37026E-02 12304   0.148E+00    0.307E-01
DAV:   6    -0.367880332477E+03    0.26545E-03   -0.22782E-02 11456   0.718E-01    0.223E-01
DAV:   7    -0.367877685962E+03    0.26465E-02   -0.34248E-03 11160   0.509E-01    0.933E-02
DAV:   8    -0.367877361747E+03    0.32421E-03   -0.37019E-03 11776   0.290E-01    0.882E-02
DAV:   9    -0.367877324807E+03    0.36940E-04   -0.10568E-03 11864   0.179E-01    0.417E-02
DAV:  10    -0.367877327556E+03   -0.27495E-05   -0.14485E-04 10208   0.607E-02    0.225E-02
DAV:  11    -0.367877318646E+03    0.89099E-05   -0.25929E-05  6992   0.440E-02
   1 F= -.36787732E+03 E0= -.36787732E+03  d E =-.778832E-11
  in kB      13.29599    13.26889    13.18724     0.02773    -0.08626     0.01585
  external pressure =       13.25 kB  Pullay stress =        0.00 kB

S21 at 1.5 GPa, as DFT relaxed it:
Pc; a 5.265, b 7.047, c 11.589, α 90.0, β 115.1, γ 90.0
K 2a 0.448 0.705 0.247
K 2a 0.547 0.178 0.253
K 2a 0.172 0.398 0.409
Ag 2a 0.825 0.900 0.086
Se 2a 0.153 0.087 0.923
Se 2a 0.844 0.568 0.580
O 2a 0.333 0.940 0.049
O 2a 0.696 0.445 0.441
O 2a 0.183 0.411 0.105
O 2a 0.830 0.916 0.424
O 2a 0.100 0.947 0.794
O 2a 0.870 0.394 0.689
K has 6 O at 2.55–2.91 Å; Ag has 4 O at 2.28–2.47 Å; Se has 3 O at 1.69–1.72 Å.

VASP's OSZICAR for S21 at 1.5 GPa, and the stress from its OUTCAR, to which the script adds a correction for the finite basis (the Pulay stress):
       N       E                     dE             d eps       ncg     rms          rms(c)
DAV:   1    -0.245128573340E+03   -0.24513E+03   -0.37163E+00  5936   0.136E+01    0.198E+00
DAV:   2    -0.245134734029E+03   -0.61607E-02   -0.34540E-01  7496   0.384E+00    0.122E+00
DAV:   3    -0.245132165688E+03    0.25683E-02   -0.26169E-02  7432   0.109E+00    0.776E-01
DAV:   4    -0.245131029316E+03    0.11364E-02   -0.66595E-03  7864   0.649E-01    0.201E-01
DAV:   5    -0.245131051287E+03   -0.21971E-04   -0.22920E-03  7440   0.314E-01    0.169E-01
DAV:   6    -0.245131099449E+03   -0.48162E-04   -0.56842E-04  7480   0.164E-01    0.101E-01
DAV:   7    -0.245131074674E+03    0.24775E-04   -0.10072E-04  6464   0.106E-01    0.514E-02
DAV:   8    -0.245131086924E+03   -0.12249E-04   -0.47131E-05  5456   0.471E-02    0.808E-03
DAV:   9    -0.245131087372E+03   -0.44830E-06   -0.48754E-06  3232   0.201E-02
   1 F= -.24513109E+03 E0= -.24513109E+03  d E =-.455342E-47
  in kB      12.84640    12.91586    12.89118     0.00000     0.00000     0.10736
  external pressure =       12.88 kB  Pullay stress =        0.00 kB

Ag2Se at 1.5 GPa, as DFT relaxed it:
P212121; a 4.448, b 7.000, c 7.437, α 90.0, β 90.0, γ 90.0
Ag 4a 0.511 0.229 0.371
Ag 4a 0.178 0.881 0.456
Se 4a 0.379 0.494 0.833
Ag has 9 or 10 neighbours at 2.62–3.29 Å; Se has 7 neighbours at 2.62–3.04 Å.

VASP's OSZICAR for Ag2Se at 1.5 GPa, and the stress from its OUTCAR, to which the script adds a correction for the finite basis (the Pulay stress):
       N       E                     dE             d eps       ncg     rms          rms(c)
DAV:   1    -0.208297262534E+03   -0.20830E+03   -0.35976E+00 13140   0.129E+01    0.232E+00
DAV:   2    -0.208225358677E+03    0.71904E-01   -0.37539E-01 14724   0.626E+00    0.119E+00
DAV:   3    -0.208221485750E+03    0.38729E-02   -0.25897E-02 13620   0.835E-01    0.509E-01
DAV:   4    -0.208220616835E+03    0.86892E-03   -0.78636E-03 14244   0.718E-01    0.900E-02
DAV:   5    -0.208220559630E+03    0.57205E-04   -0.60177E-04 14748   0.270E-01    0.419E-02
DAV:   6    -0.208220562163E+03   -0.25334E-05   -0.13829E-04 12884   0.681E-02    0.185E-02
DAV:   7    -0.208220570755E+03   -0.85918E-05   -0.56153E-06  6812   0.315E-02    0.769E-03
DAV:   8    -0.208220578094E+03   -0.73393E-05   -0.81198E-06  6716   0.244E-02    0.135E-03
DAV:   9    -0.208220578537E+03   -0.44287E-06   -0.31622E-06  5892   0.199E-02
   1 F= -.20822058E+03 E0= -.20822004E+03  d E =-.107940E-02
  in kB       7.66136     7.89341     7.75936     0.00000     0.00000     0.00000
  external pressure =        7.77 kB  Pullay stress =        0.00 kB
